# A comparison of methods: Se4Si3Cl4 (part 1 of 2)

The nominal charges in Se4Si3Cl4 are Se +4, Si -4 and Cl -1.

VASP's OUTCAR for polymorph S1, relaxed in r2SCAN+D3(BJ)
  FREE ENERGIE OF THE ION-ELECTRON SYSTEM (eV)
  ---------------------------------------------------
  free  energy   TOTEN  =      -238.33216675 eV
  energy  without entropy=     -238.33216675  energy(sigma->0) =     -238.33216675
 Edisp (eV)   -2.36388
  in kB      -0.25444    -1.15001     0.23492    -0.06378     0.02106     0.07370
  external pressure =       -0.39 kB  Pullay stress =        0.00 kB
 VOLUME and BASIS-vectors are now :
 -----------------------------------------------------------------------------
  energy-cutoff  :      600.00
  volume of cell :      614.53
      direct lattice vectors                 reciprocal lattice vectors
     6.208537675 -0.000059764  0.004874409     0.161065637  0.000049653  0.003677635
    -0.002418178  8.028351132 -0.002487735    -0.000013087  0.124564212  0.018196023
    -0.280960318 -1.801055121 12.329251252    -0.000063680  0.000025114  0.081110144
  length of vectors
     6.208539589  8.028351882 12.463273033     0.161107625  0.125886212  0.081110173

VASP's OUTCAR for polymorph S1, relaxed in r2SCAN+D4
  FREE ENERGIE OF THE ION-ELECTRON SYSTEM (eV)
  ---------------------------------------------------
  free  energy   TOTEN  =      -238.03859567 eV
  energy  without entropy=     -238.03859567  energy(sigma->0) =     -238.03859567
  Edisp (eV):   -2.04852
  in kB      -0.24825    -1.07432     0.26093    -0.05588     0.01692     0.05598
  external pressure =       -0.35 kB  Pullay stress =        0.00 kB
 VOLUME and BASIS-vectors are now :
 -----------------------------------------------------------------------------
  energy-cutoff  :      600.00
  volume of cell :      621.48
      direct lattice vectors                 reciprocal lattice vectors
     6.216978583 -0.000169143  0.005100416     0.160846842  0.000051102  0.003653995
    -0.002562507  8.068591611 -0.000040286    -0.000011452  0.123937454  0.018069270
    -0.280876085 -1.806300517 12.389270019    -0.000066217  0.000000382  0.080713560
  length of vectors
     6.216980678  8.068592018 12.523403073     0.160888349  0.125247719  0.080713587

VASP's OUTCAR for polymorph S1, relaxed in r2SCAN+rVV10
  FREE ENERGIE OF THE ION-ELECTRON SYSTEM (eV)
  ---------------------------------------------------
  free  energy   TOTEN  =      -232.17348979 eV
  energy  without entropy=     -232.17348979  energy(sigma->0) =     -232.17348979
  in kB      -0.10621    -1.09955     0.06528    -0.00735     0.02997     0.14214
  external pressure =       -0.38 kB  Pullay stress =        0.00 kB
 VOLUME and BASIS-vectors are now :
 -----------------------------------------------------------------------------
  energy-cutoff  :      600.00
  volume of cell :      609.81
      direct lattice vectors                 reciprocal lattice vectors
     6.201620251 -0.002883991 -0.017664114     0.161235994 -0.000022696 -0.004275971
     0.001413841  8.002776918  0.010834299     0.000006708  0.124981061 -0.018050336
     0.326139753  1.774741049 12.288480511     0.000231763 -0.000110224  0.081386794
  length of vectors
     6.201646077  8.002784377 12.420258701     0.161292685  0.126277791  0.081387199

VASP's OUTCAR for polymorph S2, relaxed in r2SCAN+D3(BJ)
  FREE ENERGIE OF THE ION-ELECTRON SYSTEM (eV)
  ---------------------------------------------------
  free  energy   TOTEN  =      -238.31730821 eV
  energy  without entropy=     -238.31730821  energy(sigma->0) =     -238.31730821
 Edisp (eV)   -2.35426
  in kB      -0.26485    -1.17972     0.13071    -0.00577     0.00256    -0.02247
  external pressure =       -0.44 kB  Pullay stress =        0.00 kB
 VOLUME and BASIS-vectors are now :
 -----------------------------------------------------------------------------
  energy-cutoff  :      600.00
  volume of cell :      617.07
      direct lattice vectors                 reciprocal lattice vectors
     6.207265248 -0.001194419 -0.004978168     0.161082275 -0.000117283 -0.023994968
     0.006167357  8.016841905  0.002217767     0.000023819  0.124737443 -0.000229089
     1.846953372  0.022418586 12.398800619     0.000064671 -0.000022359  0.080643369
  length of vectors
     6.207267360  8.016844584 12.535629068     0.162859668  0.124737656  0.080643398

VASP's OUTCAR for polymorph S2, relaxed in r2SCAN+D4
  FREE ENERGIE OF THE ION-ELECTRON SYSTEM (eV)
  ---------------------------------------------------
  free  energy   TOTEN  =      -238.02514931 eV
  energy  without entropy=     -238.02514931  energy(sigma->0) =     -238.02514931
  Edisp (eV):   -2.04050
  in kB      -0.27046    -1.09785     0.15788    -0.00740     0.00353     0.00083
  external pressure =       -0.40 kB  Pullay stress =        0.00 kB
 VOLUME and BASIS-vectors are now :
 -----------------------------------------------------------------------------
  energy-cutoff  :      600.00
  volume of cell :      624.09
      direct lattice vectors                 reciprocal lattice vectors
     6.215689023 -0.001482408 -0.004236089     0.160866896 -0.000107784 -0.023899132
     0.005806765  8.058191556  0.002743587     0.000029436  0.124097382 -0.000235897
     1.850951049  0.023243933 12.458789141     0.000054690 -0.000027364  0.080256548
  length of vectors
     6.215690643  8.058194116 12.595554253     0.162632526  0.124097610  0.080256571

VASP's OUTCAR for polymorph S2, relaxed in r2SCAN+rVV10
  FREE ENERGIE OF THE ION-ELECTRON SYSTEM (eV)
  ---------------------------------------------------
  free  energy   TOTEN  =      -232.15783175 eV
  energy  without entropy=     -232.15783175  energy(sigma->0) =     -232.15783175
  in kB      -0.12688    -1.12692    -0.04510    -0.02801     0.00781     0.12924
  external pressure =       -0.43 kB  Pullay stress =        0.00 kB
 VOLUME and BASIS-vectors are now :
 -----------------------------------------------------------------------------
  energy-cutoff  :      600.00
  volume of cell :      612.26
      direct lattice vectors                 reciprocal lattice vectors
     6.201365189 -0.000204548 -0.020130361     0.161174526 -0.000147699 -0.024732433
     0.007976544  7.989996432  0.004265639     0.000003713  0.125156566 -0.000127976
     1.895222231  0.012572532 12.350571759     0.000262699 -0.000043467  0.080927644
  length of vectors
     6.201397865  7.990001552 12.495144983     0.163061163  0.125156632  0.080928082

VASP's OUTCAR for polymorph S6, relaxed in r2SCAN+D3(BJ)
  FREE ENERGIE OF THE ION-ELECTRON SYSTEM (eV)
  ---------------------------------------------------
  free  energy   TOTEN  =      -238.30408957 eV
  energy  without entropy=     -238.30408957  energy(sigma->0) =     -238.30408957
 Edisp (eV)   -2.35019
  in kB      -0.24268    -1.19073     0.22219     0.03593    -0.02583    -0.10109
  external pressure =       -0.40 kB  Pullay stress =        0.00 kB
 VOLUME and BASIS-vectors are now :
 -----------------------------------------------------------------------------
  energy-cutoff  :      600.00
  volume of cell :      617.98
      direct lattice vectors                 reciprocal lattice vectors
     6.198707146 -0.000241565 -0.004513033     0.161297956 -0.000282717 -0.035705214
     0.014712450  8.030864635  0.002874331    -0.000007917  0.124525886 -0.017539917
     2.750730449  1.748527462 12.412553046     0.000058648 -0.000028939  0.080554683
  length of vectors
     6.198708793  8.030878625 12.833368202     0.165202823  0.125755099  0.080554710

VASP's OUTCAR for polymorph S6, relaxed in r2SCAN+D4
  FREE ENERGIE OF THE ION-ELECTRON SYSTEM (eV)
  ---------------------------------------------------
  free  energy   TOTEN  =      -238.01284523 eV
  energy  without entropy=     -238.01284523  energy(sigma->0) =     -238.01284523
  Edisp (eV):   -2.03696
  in kB      -0.25510    -1.11086     0.24356     0.03199    -0.02566    -0.11768
  external pressure =       -0.37 kB  Pullay stress =        0.00 kB
 VOLUME and BASIS-vectors are now :
 -----------------------------------------------------------------------------
  energy-cutoff  :      600.00
  volume of cell :      625.07
      direct lattice vectors                 reciprocal lattice vectors
     6.207334174 -0.000498153 -0.004841924     0.161072019 -0.000291256 -0.035524126
     0.014401725  8.072460143 -0.000885063    -0.000003629  0.123876072 -0.017397043
     2.753842206  1.751636453 12.471995786     0.000062532  0.000008678  0.080164604
  length of vectors
     6.207336083  8.072473038 12.891957030     0.164943153  0.125091720  0.080164628

VASP's OUTCAR for polymorph S6, relaxed in r2SCAN+rVV10
  FREE ENERGIE OF THE ION-ELECTRON SYSTEM (eV)
  ---------------------------------------------------
  free  energy   TOTEN  =      -232.14440617 eV
  energy  without entropy=     -232.14440617  energy(sigma->0) =     -232.14440617
  in kB      -0.16033    -1.19830     0.07992     0.00074     0.01581    -0.24494
  external pressure =       -0.43 kB  Pullay stress =        0.00 kB
 VOLUME and BASIS-vectors are now :
 -----------------------------------------------------------------------------
  energy-cutoff  :      600.00
  volume of cell :      613.34
      direct lattice vectors                 reciprocal lattice vectors
     6.192705499  0.002439359  0.005192554     0.161510422 -0.000235202 -0.035802342
     0.011856975  8.003983731  0.000906966    -0.000034510  0.124939824 -0.017537481
     2.746082673  1.738033563 12.376625744    -0.000067758 -0.000009057  0.080813772
  length of vectors
     6.192708156  8.003992564 12.796194572     0.165431192  0.126164670  0.080813801

VASP's OUTCAR for polymorph S5, relaxed in r2SCAN+D3(BJ)
  FREE ENERGIE OF THE ION-ELECTRON SYSTEM (eV)
  ---------------------------------------------------
  free  energy   TOTEN  =      -238.30627511 eV
  energy  without entropy=     -238.30627511  energy(sigma->0) =     -238.30627511
 Edisp (eV)   -2.35745
  in kB      -0.35915    -1.07173     0.16030     0.00045     0.07713    -0.02118
  external pressure =       -0.42 kB  Pullay stress =        0.00 kB
 VOLUME and BASIS-vectors are now :
 -----------------------------------------------------------------------------
  energy-cutoff  :      600.00
  volume of cell :      616.21
      direct lattice vectors                 reciprocal lattice vectors
     6.203216820 -0.000803796 -0.019042688     0.161273443  0.000045033  0.021745924
    -0.001628635  8.020148078 -0.004530281     0.000072527  0.124696364  0.018362572
    -1.670424044 -1.823864341 12.392077041     0.000247853  0.000045656  0.080736852
  length of vectors
     6.203246101  8.020149523 12.636469879     0.162732943  0.126041154  0.080737245

VASP's OUTCAR for polymorph S5, relaxed in r2SCAN+D4
  FREE ENERGIE OF THE ION-ELECTRON SYSTEM (eV)
  ---------------------------------------------------
  free  energy   TOTEN  =      -238.01342662 eV
  energy  without entropy=     -238.01342662  energy(sigma->0) =     -238.01342662
  Edisp (eV):   -2.04236
  in kB      -0.34313    -0.99238     0.20245    -0.00594     0.06642    -0.01631
  external pressure =       -0.38 kB  Pullay stress =        0.00 kB
 VOLUME and BASIS-vectors are now :
 -----------------------------------------------------------------------------
  energy-cutoff  :      600.00
  volume of cell :      623.38
      direct lattice vectors                 reciprocal lattice vectors
     6.211330345 -0.000479026 -0.021382691     0.161070797  0.000023707  0.021695862
    -0.001211249  8.062072874  0.000182793     0.000072210  0.124037177  0.018197021
    -1.677311837 -1.826163109 12.454414124     0.000276538 -0.000001780  0.080329800
  length of vectors
     6.211367169  8.062072967 12.698845533     0.162525421  0.125364900  0.080330276

VASP's OUTCAR for polymorph S5, relaxed in r2SCAN+rVV10
  FREE ENERGIE OF THE ION-ELECTRON SYSTEM (eV)
  ---------------------------------------------------
  free  energy   TOTEN  =      -232.14814430 eV
  energy  without entropy=     -232.14814430  energy(sigma->0) =     -232.14814430
  in kB      -0.31356    -1.12049     0.03756    -0.08958    -0.02892    -0.01444
  external pressure =       -0.47 kB  Pullay stress =        0.00 kB
 VOLUME and BASIS-vectors are now :
 -----------------------------------------------------------------------------
  energy-cutoff  :      600.00
  volume of cell :      611.13
      direct lattice vectors                 reciprocal lattice vectors
     6.201133179  0.003269700 -0.029310301     0.161357974  0.000142357  0.020564487
    -0.004883903  7.984423524 -0.016950527     0.000019445  0.125282273  0.018089846
    -1.572911945 -1.783598163 12.354103092     0.000382851  0.000172232  0.081018377
  length of vectors
     6.201203309  7.984443010 12.580903687     0.162663192  0.126581558  0.081019465

VASP's OUTCAR for polymorph S4, relaxed in r2SCAN+D3(BJ)
  FREE ENERGIE OF THE ION-ELECTRON SYSTEM (eV)
  ---------------------------------------------------
  free  energy   TOTEN  =      -238.30891984 eV
  energy  without entropy=     -238.30891984  energy(sigma->0) =     -238.30891984
 Edisp (eV)   -2.35054
  in kB      -0.30160    -1.08056     0.27602     0.01235     0.05372    -0.08536
  external pressure =       -0.37 kB  Pullay stress =        0.00 kB
 VOLUME and BASIS-vectors are now :
 -----------------------------------------------------------------------------
  energy-cutoff  :      600.00
  volume of cell :      617.79
      direct lattice vectors                 reciprocal lattice vectors
     6.197744623 -0.000051814 -0.025524753     0.161443067  0.000131492  0.022836527
    -0.005622584  8.036202897 -0.006523328     0.000072966  0.124451106  0.017464562
    -1.754372564 -1.740862343 12.412579011     0.000332024  0.000065675  0.080619573
  length of vectors
     6.197797184  8.036207512 12.656245198     0.163050263  0.125670577  0.080620284

VASP's OUTCAR for polymorph S4, relaxed in r2SCAN+D4
  FREE ENERGIE OF THE ION-ELECTRON SYSTEM (eV)
  ---------------------------------------------------
  free  energy   TOTEN  =      -238.01747884 eV
  energy  without entropy=     -238.01747884  energy(sigma->0) =     -238.01747884
  Edisp (eV):   -2.03705
  in kB      -0.31597    -1.02163     0.27529     0.00985     0.04775    -0.11155
  external pressure =       -0.35 kB  Pullay stress =        0.00 kB
 VOLUME and BASIS-vectors are now :
 -----------------------------------------------------------------------------
  energy-cutoff  :      600.00
  volume of cell :      624.88
      direct lattice vectors                 reciprocal lattice vectors
     6.207067089  0.000029765 -0.024073748     0.161194670  0.000115826  0.022685841
    -0.005525615  8.076267326 -0.001972313     0.000066536  0.123823849  0.017308317
    -1.754059657 -1.742471700 12.472400447     0.000311142  0.000019804  0.080223552
  length of vectors
     6.207113773  8.076269457 12.715097555     0.162783237  0.125027708  0.080224158

VASP's OUTCAR for polymorph S4, relaxed in r2SCAN+rVV10
  FREE ENERGIE OF THE ION-ELECTRON SYSTEM (eV)
  ---------------------------------------------------
  free  energy   TOTEN  =      -232.15072248 eV
  energy  without entropy=     -232.15072248  energy(sigma->0) =     -232.15072248
  in kB      -0.22209    -0.90840     0.02210    -0.09154    -0.03830    -0.36612
  external pressure =       -0.37 kB  Pullay stress =        0.00 kB
 VOLUME and BASIS-vectors are now :
 -----------------------------------------------------------------------------
  energy-cutoff  :      600.00
  volume of cell :      613.02
      direct lattice vectors                 reciprocal lattice vectors
     6.194922280  0.002530933 -0.022896326     0.161502388  0.000231518  0.021633491
    -0.008891641  7.998194096 -0.019215907     0.000012130  0.125069337  0.017106908
    -1.656202983 -1.693485627 12.382320098     0.000298655  0.000194521  0.080826860
  length of vectors
     6.194965109  7.998222121 12.606853410     0.162945030  0.126233852  0.080827646

VASP's OUTCAR for polymorph S8, relaxed in r2SCAN+D3(BJ)
  FREE ENERGIE OF THE ION-ELECTRON SYSTEM (eV)
  ---------------------------------------------------
  free  energy   TOTEN  =      -476.54773637 eV
  energy  without entropy=     -476.54773637  energy(sigma->0) =     -476.54773637
 Edisp (eV)   -4.67101
  in kB      -0.28790     0.16631    -0.98436    -0.06483     0.21018     0.03342
  external pressure =       -0.37 kB  Pullay stress =        0.00 kB
 VOLUME and BASIS-vectors are now :
 -----------------------------------------------------------------------------
  energy-cutoff  :      600.00
  volume of cell :     1242.89
      direct lattice vectors                 reciprocal lattice vectors
     6.188184454 -0.009652180 -0.001168955     0.161606253  0.005015513  0.000761114
    -0.388747495 12.526551281 -0.004013217     0.000126741  0.079838115  0.011705335
    -0.002557445 -2.351005793 16.035439886     0.000011813  0.000020347  0.062364854
  length of vectors
     6.188192092 12.532582643 16.206867899     0.161685855  0.080691732  0.062364858

VASP's OUTCAR for polymorph S8, relaxed in r2SCAN+D4
  FREE ENERGIE OF THE ION-ELECTRON SYSTEM (eV)
  ---------------------------------------------------
  free  energy   TOTEN  =      -475.97111765 eV
  energy  without entropy=     -475.97111765  energy(sigma->0) =     -475.97111765
  Edisp (eV):   -4.05063
  in kB      -0.29530     0.18050    -0.91807    -0.03154     0.19857     0.03283
  external pressure =       -0.34 kB  Pullay stress =        0.00 kB
 VOLUME and BASIS-vectors are now :
 -----------------------------------------------------------------------------
  energy-cutoff  :      600.00
  volume of cell :     1257.00
      direct lattice vectors                 reciprocal lattice vectors
     6.197490880 -0.009086758 -0.000739549     0.161363006  0.004975036  0.000744128
    -0.388161161 12.589605768  0.001491615     0.000117850  0.079432862  0.011614682
    -0.001665181 -2.355735081 16.110899144     0.000007396 -0.000007126  0.062068741
  length of vectors
     6.197497586 12.595588303 16.282216120     0.161441396  0.080277608  0.062068742

VASP's OUTCAR for polymorph S8, relaxed in r2SCAN+rVV10
  FREE ENERGIE OF THE ION-ELECTRON SYSTEM (eV)
  ---------------------------------------------------
  free  energy   TOTEN  =      -464.22502352 eV
  energy  without entropy=     -464.22502352  energy(sigma->0) =     -464.22502352
  in kB      -0.19314    -0.08239    -0.99089     0.09783     0.09982     0.03235
  external pressure =       -0.42 kB  Pullay stress =        0.00 kB
 VOLUME and BASIS-vectors are now :
 -----------------------------------------------------------------------------
  energy-cutoff  :      600.00
  volume of cell :     1233.55
      direct lattice vectors                 reciprocal lattice vectors
     6.181102850 -0.018220749  0.000496062     0.161796064  0.004306779  0.000727243
    -0.332042301 12.481478098 -0.043761844     0.000235394  0.080165056  0.011430833
    -0.011187540 -2.281198584 15.998400571    -0.000004373  0.000219149  0.062537494
  length of vectors
     6.181129726 12.485970635 16.160223172     0.161855008  0.080976266  0.062537878

VASP's OUTCAR for polymorph S9, relaxed in r2SCAN+D3(BJ)
  FREE ENERGIE OF THE ION-ELECTRON SYSTEM (eV)
  ---------------------------------------------------
  free  energy   TOTEN  =      -476.52665504 eV
  energy  without entropy=     -476.52665504  energy(sigma->0) =     -476.52665504
 Edisp (eV)   -4.66193
  in kB      -0.31101     0.16765    -0.98140    -0.04074    -0.23041     0.01457
  external pressure =       -0.37 kB  Pullay stress =        0.00 kB
 VOLUME and BASIS-vectors are now :
 -----------------------------------------------------------------------------
  energy-cutoff  :      600.00
  volume of cell :     1244.94
      direct lattice vectors                 reciprocal lattice vectors
     6.180297343 -0.002351713  0.000095354     0.161796072 -0.022052358  0.003172417
     1.707833669 12.530247975  0.000232598     0.000030549  0.079802936 -0.011821285
     0.009360715  2.381238411 16.075248884    -0.000000960 -0.000001024  0.062207587
  length of vectors
     6.180297791 12.646098616 16.250661854     0.163322809  0.080673740  0.062207587

VASP's OUTCAR for polymorph S9, relaxed in r2SCAN+D4
  FREE ENERGIE OF THE ION-ELECTRON SYSTEM (eV)
  ---------------------------------------------------
  free  energy   TOTEN  =      -475.95155084 eV
  energy  without entropy=     -475.95155084  energy(sigma->0) =     -475.95155084
  Edisp (eV):   -4.04280
  in kB      -0.31355     0.18783    -0.92012    -0.06918    -0.21513     0.01355
  external pressure =       -0.35 kB  Pullay stress =        0.00 kB
 VOLUME and BASIS-vectors are now :
 -----------------------------------------------------------------------------
  energy-cutoff  :      600.00
  volume of cell :     1259.17
      direct lattice vectors                 reciprocal lattice vectors
     6.189233910 -0.001779424  0.000163659     0.161564489 -0.021956703  0.003145130
     1.711467550 12.592759203 -0.005374728     0.000023139  0.079402564 -0.011727279
     0.009772490  2.385864258 16.154127741    -0.000001629  0.000026641  0.061899749
  length of vectors
     6.189234168 12.708529986 16.329368843     0.163079958  0.080263920  0.061899755

VASP's OUTCAR for polymorph S9, relaxed in r2SCAN+rVV10
  FREE ENERGIE OF THE ION-ELECTRON SYSTEM (eV)
  ---------------------------------------------------
  free  energy   TOTEN  =      -464.20663454 eV
  energy  without entropy=     -464.20663454  energy(sigma->0) =     -464.20663454
  in kB      -0.21249    -0.08497    -0.93439     0.21957     0.11335    -0.00829
  external pressure =       -0.41 kB  Pullay stress =        0.00 kB
 VOLUME and BASIS-vectors are now :
 -----------------------------------------------------------------------------
  energy-cutoff  :      600.00
  volume of cell :     1235.20
      direct lattice vectors                 reciprocal lattice vectors
     6.172749550 -0.013094692  0.000134824     0.162048672  0.021862597  0.003106862
    -1.684012468 12.488592588 -0.045408819     0.000169750  0.080138011  0.011563993
     0.004744565 -2.314024940 16.036031225    -0.000000882  0.000226741  0.062392289
  length of vectors
     6.172763441 12.601702456 16.202130458     0.163546317  0.080968238  0.062392701

VASP's OUTCAR for polymorph S16, relaxed in r2SCAN+D3(BJ)
  FREE ENERGIE OF THE ION-ELECTRON SYSTEM (eV)
  ---------------------------------------------------
  free  energy   TOTEN  =      -238.25956085 eV
  energy  without entropy=     -238.25956085  energy(sigma->0) =     -238.25956085
 Edisp (eV)   -2.33551
  in kB      -0.38421    -0.93295     0.33229    -0.02966     0.06419     0.00721
  external pressure =       -0.33 kB  Pullay stress =        0.00 kB
 VOLUME and BASIS-vectors are now :
 -----------------------------------------------------------------------------
  energy-cutoff  :      600.00
  volume of cell :      621.96
      direct lattice vectors                 reciprocal lattice vectors
     6.188229100 -0.000737294 -0.004971433     0.161604096  0.000421982  0.008620540
    -0.021027569  8.111212650 -0.002858890     0.000046590  0.123300244  0.039707328
    -0.650664693 -3.990758487 12.392972244     0.000064838  0.000028613  0.080703511
  length of vectors
     6.188231141  8.111240410 13.035922633     0.161834408  0.129536189  0.080703542

VASP's OUTCAR for polymorph S16, relaxed in r2SCAN+D4
  FREE ENERGIE OF THE ION-ELECTRON SYSTEM (eV)
  ---------------------------------------------------
  free  energy   TOTEN  =      -237.97146829 eV
  energy  without entropy=     -237.97146829  energy(sigma->0) =     -237.97146829
  Edisp (eV):   -2.02423
  in kB      -0.37961    -0.84046     0.33729    -0.02480     0.04486    -0.02563
  external pressure =       -0.29 kB  Pullay stress =        0.00 kB
 VOLUME and BASIS-vectors are now :
 -----------------------------------------------------------------------------
  energy-cutoff  :      600.00
  volume of cell :      629.30
      direct lattice vectors                 reciprocal lattice vectors
     6.196445702 -0.000961012 -0.003038031     0.161387085  0.000424624  0.008526160
    -0.021346310  8.154203391 -0.002046451     0.000038383  0.122646148  0.039491479
    -0.647511151 -4.010611392 12.456127310     0.000039368  0.000020253  0.080290342
  length of vectors
     6.196446521  8.154231588 13.101884673     0.161612707  0.128847414  0.080290354

VASP's OUTCAR for polymorph S16, relaxed in r2SCAN+rVV10
  FREE ENERGIE OF THE ION-ELECTRON SYSTEM (eV)
  ---------------------------------------------------
  free  energy   TOTEN  =      -232.09852818 eV
  energy  without entropy=     -232.09852818  energy(sigma->0) =     -232.09852818
  in kB      -0.36795    -0.78696     0.12256     0.02136     0.00615    -0.21731
  external pressure =       -0.34 kB  Pullay stress =        0.00 kB
 VOLUME and BASIS-vectors are now :
 -----------------------------------------------------------------------------
  energy-cutoff  :      600.00
  volume of cell :      616.81
      direct lattice vectors                 reciprocal lattice vectors
     6.184448863 -0.000880643  0.001473663     0.161693913  0.000393435  0.008555895
    -0.018898874  8.074780604 -0.014150255     0.000008215  0.123911742  0.039573488
    -0.644324812 -3.946802928 12.358286893    -0.000019272  0.000141832  0.080961656
  length of vectors
     6.184449101  8.074815118 12.989213322     0.161920597  0.130077595  0.080961782
